# A search for the whole electrode reaction for S36: Ca9Ge4Kr5O27

Its self-consistent runs, the preliminary ones and those for corrections included. Energies and band edges depend on the cutoff and k-points, and different programs and functionals share no zero
| Program | Functional | Cutoff (eV) | Cell | Å³/atom | k-points | Energy (eV) | Pressure (GPa) | Largest force (eV/Å) |
| --- | --- | --- | --- | --- | --- | --- | --- | --- |
| VASP | r2scan+rvv10 (spin) | 500 | Kr1 | 54.180 | 10 | −12.25009 |  | 0.0000 |
| VASP | r2scan+rvv10 | 600 | Kr1 | 43.948 | 8 | −12.26889 | 0.001 | 0.0000 |
| VASP | r2scan+rvv10 | 600 | Kr1 | 44.009 | 8 | −12.26890 | 0.000 | 0.0000 |
| VASP | r2scan+rvv10 | 600 | Kr1 | 44.009 | 22 | −12.26941 | −0.014 | 0.0000 |
| VASP | r2scan+rvv10 (spin) | 500 | O8 | 12.975 | 12 | −45.84282 |  | 0.6843 |
| VASP | r2scan+rvv10 (spin) | 600 | O8 | 16.455 | 12 | −46.56322 | 0.073 | 0.0369 |
| VASP | r2scan+rvv10 (spin) | 600 | O8 | 16.382 | 9 | −46.56355 | 0.006 | 0.0039 |
| VASP | r2scan+rvv10 | 500 | O8 | 16.382 | 9 | −40.87446 |  | 0.2175 |
| VASP | r2scan+rvv10 (spin) | 500 | O8 | 16.382 | 9 | −46.54379 |  | 0.1064 |
| VASP | r2scan+rvv10 (spin) | 500 | O8 | 16.382 | 9 | −46.54180 |  | 0.0977 |
| VASP | r2scan+rvv10 (spin) | 500 | O16 | 16.382 | 9 | −93.07050 |  | 0.0945 |
| VASP | r2scan+rvv10 (spin) | 500 | O16 | 16.382 | 10 | −93.08611 |  | 0.0901 |
| VASP | r2scan+rvv10 (spin) | 600 | O8 | 16.382 | 26 | −46.56329 | −0.103 | 0.0045 |
| VASP | r2scan+rvv10 (spin) | 500 | O8 | 12.975 | 24 | −45.84319 |  | 0.6848 |
| VASP | r2scan+rvv10 (spin) | 500 | O8 | 12.975 | 24 | −46.15198 |  | 0.6853 |
| VASP | r2scan+rvv10 (spin) | 500 | O16 | 12.975 | 22 | −92.15458 |  | 0.7489 |
| VASP | r2scan+rvv10 (spin) | 500 | Ca2O4 | 12.325 | 21 | −59.79426 |  | 0.1237 |
| VASP | r2scan+rvv10 | 600 | Ca2O4 | 12.144 | 18 | −59.81788 | 0.023 | 0.0125 |
| VASP | r2scan+rvv10 | 600 | Ca2O4 | 12.144 | 95 | −59.81779 | 0.030 | 0.0126 |
| VASP | r2scan+rvv10 (spin) | 500 | Ca8Ge4O16 | 14.464 | 6 | −319.04652 |  | 0.2041 |
| VASP | r2scan+rvv10 | 600 | Ca8Ge4O16 | 14.283 | 5 | −319.14020 | 0.009 | 0.0185 |
| VASP | r2scan+rvv10 | 600 | Ca8Ge4O16 | 14.283 | 16 | −319.14242 | −0.001 | 0.0193 |
| VASP | r2scan+rvv10 (spin) | 500 | Ca1O1 | 13.799 | 16 | −24.02246 |  | 0.0000 |
| VASP | r2scan+rvv10 | 600 | Ca1O1 | 13.624 | 10 | −24.03012 | 0.025 | 0.0000 |
| VASP | r2scan+rvv10 | 600 | Ca1O1 | 13.624 | 35 | −24.03063 | 0.027 | 0.0000 |
| VASP | r2scan+rvv10 (spin) | 500 | Li30Ge8 | 15.769 | 3 | −242.70577 |  | 0.0355 |
| VASP | r2scan+rvv10 | 600 | Li30Ge8 | 15.877 | 4 | −242.95756 | 0.030 | 0.0120 |
| VASP | r2scan+rvv10 | 600 | Li30Ge8 | 15.877 | 10 | −242.91018 | −0.058 | 0.0190 |
| VASP | r2scan+rvv10 (spin) | 500 | Li2O1 | 7.961 | 16 | −19.90133 |  | 0.0000 |
| VASP | r2scan+rvv10 | 600 | Li2O1 | 7.968 | 10 | −19.90801 | 0.002 | 0.0000 |
| VASP | r2scan+rvv10 | 600 | Li2O1 | 7.968 | 35 | −19.90823 | 0.003 | 0.0000 |
